# A search for the first reaction for F2-1: Mg3Ga2B4O12

Its self-consistent runs, the preliminary ones and those for corrections included. Energies and band edges depend on the cutoff and k-points, and different programs and functionals share no zero
| Program | Functional | Cutoff (eV) | Cell | Å³/atom | k-points | Energy (eV) | Pressure (GPa) | Largest force (eV/Å) |
| --- | --- | --- | --- | --- | --- | --- | --- | --- |
| VASP | r2scan+rvv10 (spin) | 500 | Ga2B2O6 | 8.589 | 13 | −95.07110 |  | 0.0368 |
| VASP | r2scan+rvv10 | 600 | Ga2B2O6 | 8.534 | 10 | −95.09014 | 0.022 | 0.0010 |
| VASP | r2scan+rvv10 | 600 | Ga2B2O6 | 8.534 | 32 | −95.09104 | 0.049 | 0.0010 |
| VASP | r2scan+rvv10 (spin) | 500 | Mg8B8O20 | 9.500 | 8 | −310.24370 |  | 0.1253 |
| VASP | r2scan+rvv10 | 600 | Mg8B8O20 | 9.356 | 6 | −310.29608 | −0.010 | 0.0275 |
| VASP | r2scan+rvv10 | 600 | Mg8B8O20 | 9.356 | 21 | −310.29709 | 0.003 | 0.0279 |
| VASP | r2scan+rvv10 (spin) | 500 | Mg4Ga4B4O16 | 9.406 | 9 | −255.09398 |  | 0.1736 |
| VASP | r2scan+rvv10 | 600 | Mg4Ga4B4O16 | 9.301 | 8 | −255.14340 | 0.011 | 0.0095 |
| VASP | r2scan+rvv10 | 600 | Mg4Ga4B4O16 | 9.301 | 24 | −255.14543 | 0.010 | 0.0096 |
| VASP | r2scan+rvv10 | 600 | O1H2 | 650.000 | 1 | −15.06426 | −0.002 | 0.0012 |
| VASP | r2scan+rvv10 | 600 | O1H2 | 650.000 | 1 | −15.06427 | −0.002 | 0.0012 |
| VASP | r2scan+rvv10 (spin) | 500 | H24O12 | 7.553 | 6 | −189.25167 |  | 0.1471 |
| VASP | r2scan+rvv10 | 600 | H24O12 | 7.623 | 6 | −189.36404 | 0.038 | 0.0118 |
| VASP | r2scan+rvv10 | 600 | H24O12 | 7.623 | 16 | −189.36405 | −0.232 | 0.0119 |
| VASP | r2scan+rvv10 (spin) | 500 | H24O12 | 7.799 | 6 | −189.14530 |  | 0.1302 |
| VASP | r2scan+rvv10 | 600 | H24O12 | 7.701 | 6 | −189.29033 | 0.054 | 0.0072 |
| VASP | r2scan+rvv10 | 600 | H24O12 | 7.701 | 18 | −189.29000 | −0.189 | 0.0077 |
| VASP | r2scan+rvv10 (spin) | 500 | H8O4 | 6.227 | 12 | −63.04217 |  | 0.1829 |
| VASP | r2scan+rvv10 | 600 | H8O4 | 6.064 | 12 | −63.09340 | 0.126 | 0.0226 |
| VASP | r2scan+rvv10 | 600 | H8O4 | 6.064 | 40 | −63.09294 | −0.169 | 0.0225 |
| VASP | r2scan+rvv10 (spin) | 500 | Ga8Mg4O16 | 10.117 | 9 | −264.55276 |  | 0.1356 |
| VASP | r2scan+rvv10 | 600 | Ga8Mg4O16 | 10.057 | 6 | −264.59184 | −0.010 | 0.0135 |
| VASP | r2scan+rvv10 | 600 | Ga8Mg4O16 | 10.057 | 16 | −264.59765 | −0.009 | 0.0135 |
| VASP | r2scan+rvv10 (spin) | 500 | Mg8B8H8O24 | 8.566 | 8 | −374.77427 |  | 0.2756 |
| VASP | r2scan+rvv10 | 600 | Mg8B8H8O24 | 8.305 | 5 | −374.97619 | 0.105 | 0.0176 |
| VASP | r2scan+rvv10 | 600 | Mg8B8H8O24 | 8.305 | 23 | −374.97677 | 0.110 | 0.0176 |
| VASP | r2scan+rvv10 (spin) | 500 | Ga4H4O8 | 8.202 | 15 | −131.90473 |  | 0.1099 |
| VASP | r2scan+rvv10 | 600 | Ga4H4O8 | 8.141 | 10 | −131.93431 | 0.010 | 0.0165 |
| VASP | r2scan+rvv10 | 600 | Ga4H4O8 | 8.141 | 42 | −131.93769 | 0.043 | 0.0178 |
| VASP | r2scan+rvv10 (spin) | 500 | Ga4Mg8B4O20 | 9.342 | 8 | −319.85303 |  | 0.2391 |
| VASP | r2scan+rvv10 | 600 | Ga4Mg8B4O20 | 9.243 | 6 | −319.87662 | 0.029 | 0.0135 |
| VASP | r2scan+rvv10 | 600 | Ga4Mg8B4O20 | 9.243 | 22 | −319.87873 | 0.002 | 0.0128 |
